# More states and competing phases in DFT: Si3Sn2Se9O

DFT here is VASP in r²SCAN+rVV10.

S3, as DFT relaxed it:
P1; a 4.766, b 15.513, c 18.299, α 113.2, β 91.5, γ 98.3
Si 0.734 0.014 0.338
Si 0.395 0.192 0.055
Si 0.734 0.981 0.664
Si 0.838 0.220 0.405
Si 0.407 0.352 0.450
Si 0.755 0.037 0.000
Si 0.837 0.189 0.732
Si 0.043 0.617 0.217
Si 0.143 0.824 0.281
Sn 0.455 0.413 0.146
Sn 0.004 0.542 0.517
Sn 0.133 0.780 0.598
Sn 0.046 0.607 0.879
Sn 0.149 0.844 0.956
Sn 0.440 0.391 0.801
Se 0.970 0.116 0.289
Se 0.225 0.271 0.174
Se 0.787 0.523 0.270
Se 0.252 0.444 0.393
Se 0.335 0.725 0.325
Se 0.809 0.663 0.476
Se 0.956 0.925 0.389
Se 0.458 0.887 0.548
Se 0.595 0.120 0.453
Se 0.018 0.084 0.625
Se 0.651 0.280 0.678
Se 0.655 0.441 0.570
Se 0.251 0.506 0.752
Se 0.323 0.659 0.641
Se 0.825 0.722 0.836
Se 0.916 0.890 0.719
Se 0.497 0.926 0.889
Se 0.551 0.086 0.771
Se 0.062 0.118 0.947
Se 0.120 0.279 0.847
Se 0.666 0.306 0.024
Se 0.735 0.499 0.932
Se 0.217 0.525 0.102
Se 0.346 0.730 0.005
Se 0.844 0.717 0.175
Se 0.945 0.967 0.074
Se 0.425 0.915 0.230
O 0.572 0.112 0.061
O 0.622 0.287 0.393
O 0.126 0.286 0.462
Si has 4 Se/O at 1.63–2.29 Å; Sn has 4 Se at 2.54–2.60 Å.

The relaxation of S3 on the coarser k-mesh, printed by the script:
step   energy/eV  volume/Å³  force/(eV/Å)  pressure/GPa  cycles
   1  -653.85058   1194.882        0.2504         1.168      13
   2  -653.88687   1218.893        0.2505         0.843      11
   3  -653.93948   1227.902        0.0685        -0.018      12
   4  -653.94056   1226.063         0.055        -0.043      11
   5  -653.94458    1225.49        0.0072         0.037      11

VASP's OSZICAR for S3, on the final 5×2×2 k-mesh:
       N       E                     dE             d eps       ncg     rms          rms(c)
DAV:   1    -0.654067939113E+03   -0.65407E+03   -0.73711E+00  9232   0.145E+01    0.497E+00
DAV:   2    -0.653962716057E+03    0.10522E+00   -0.63676E-01  9288   0.604E+00    0.363E+00
DAV:   3    -0.653995981749E+03   -0.33266E-01   -0.49821E-01  9288   0.289E+00    0.754E-01
DAV:   4    -0.653974694422E+03    0.21287E-01   -0.11993E-01  9024   0.223E+00    0.558E-01
DAV:   5    -0.653974899687E+03   -0.20527E-03   -0.29761E-02  9304   0.911E-01    0.258E-01
DAV:   6    -0.653974970907E+03   -0.71220E-04   -0.32644E-03  9208   0.360E-01    0.125E-01
DAV:   7    -0.653974729220E+03    0.24169E-03   -0.14030E-03  8632   0.187E-01    0.916E-02
DAV:   8    -0.653974837029E+03   -0.10781E-03   -0.27710E-04  7416   0.135E-01    0.371E-02
DAV:   9    -0.653974689331E+03    0.14770E-03   -0.23060E-04  7984   0.548E-02    0.275E-02
DAV:  10    -0.653974731186E+03   -0.41855E-04   -0.13610E-05  5008   0.470E-02    0.115E-02
DAV:  11    -0.653974711090E+03    0.20095E-04   -0.34236E-05  5280   0.395E-02    0.468E-03
DAV:  12    -0.653974710107E+03    0.98301E-06   -0.48939E-06  4128   0.333E-02
   1 F= -.65397471E+03 E0= -.65397471E+03  d E =-.403026E-16

S4, as DFT relaxed it:
P1; a 4.777, b 15.428, c 18.500, α 112.8, β 90.6, γ 98.7
Si 0.750 0.995 0.682
Si 0.600 0.785 0.929
Si 0.636 0.794 0.585
Si 0.054 0.661 0.535
Si 0.408 0.387 0.128
Si 0.304 0.179 0.063
Si 0.706 0.992 0.001
Si 0.127 0.812 0.265
Si 0.267 0.152 0.742
Sn 0.992 0.583 0.861
Sn 0.458 0.469 0.482
Sn 0.343 0.230 0.409
Sn 0.729 0.014 0.335
Sn 0.009 0.588 0.192
Sn 0.857 0.345 0.787
Se 0.414 0.892 0.894
Se 0.875 0.870 0.705
Se 0.772 0.696 0.814
Se 0.154 0.460 0.737
Se 0.824 0.575 0.599
Se 0.511 0.226 0.671
Se 0.165 0.351 0.530
Se 0.553 0.122 0.463
Se 0.533 0.919 0.559
Se 0.948 0.900 0.379
Se 0.322 0.712 0.309
Se 0.195 0.562 0.419
Se 0.680 0.480 0.242
Se 0.657 0.347 0.365
Se 0.122 0.285 0.169
Se 0.016 0.130 0.285
Se 0.506 0.085 0.111
Se 0.397 0.906 0.214
Se 0.891 0.886 0.038
Se 0.834 0.714 0.155
Se 0.332 0.690 0.980
Se 0.231 0.478 0.073
Se 0.670 0.469 0.905
Se 0.593 0.281 0.023
Se 0.130 0.261 0.853
Se 0.002 0.087 0.955
Se 0.496 0.063 0.788
O 0.341 0.726 0.588
O 0.006 0.078 0.681
O 0.839 0.729 0.523
Si has 4 Se/O at 1.63–2.30 Å; Sn has 4 Se at 2.54–2.60 Å.

The relaxation of S4 on the coarser k-mesh, printed by the script:
step   energy/eV  volume/Å³  force/(eV/Å)  pressure/GPa  cycles
   1   -653.8191   1207.452        0.2418          1.15      12
   2  -653.85402   1231.715        0.2508         0.852      12
   3  -653.90933   1241.253        0.0362        -0.023      13
   4  -653.91034   1239.152        0.0344        -0.001      11

VASP's OSZICAR for S4, on the final 5×2×2 k-mesh:
       N       E                     dE             d eps       ncg     rms          rms(c)
DAV:   1    -0.654019485157E+03   -0.65402E+03   -0.72488E+00  9192   0.139E+01    0.494E+00
DAV:   2    -0.653920650808E+03    0.98834E-01   -0.62309E-01  9344   0.581E+00    0.362E+00
DAV:   3    -0.653951943487E+03   -0.31293E-01   -0.45898E-01  9368   0.265E+00    0.681E-01
DAV:   4    -0.653932596907E+03    0.19347E-01   -0.10726E-01  9008   0.205E+00    0.507E-01
DAV:   5    -0.653932682787E+03   -0.85880E-04   -0.19919E-02  9296   0.798E-01    0.222E-01
DAV:   6    -0.653932747293E+03   -0.64506E-04   -0.20984E-03  9248   0.290E-01    0.106E-01
DAV:   7    -0.653932496178E+03    0.25112E-03   -0.73414E-04  8432   0.144E-01    0.715E-02
DAV:   8    -0.653932625982E+03   -0.12980E-03   -0.16500E-04  6856   0.112E-01    0.315E-02
DAV:   9    -0.653932486108E+03    0.13987E-03   -0.11297E-04  6744   0.490E-02    0.204E-02
DAV:  10    -0.653932525687E+03   -0.39579E-04   -0.13849E-05  4936   0.522E-02    0.713E-03
DAV:  11    -0.653932520759E+03    0.49275E-05   -0.19446E-05  4880   0.375E-02
   1 F= -.65393252E+03 E0= -.65393252E+03  d E =-.469766E-13

S5, as DFT relaxed it:
P1; a 4.770, b 15.439, c 18.302, α 112.5, β 91.5, γ 98.3
Si 0.342 0.183 0.066
Si 0.450 0.389 0.135
Si 0.743 0.998 0.664
Si 0.785 0.209 0.414
Si 0.429 0.365 0.469
Si 0.774 0.051 0.020
Si 0.845 0.206 0.737
Si 0.040 0.578 0.192
Si 0.142 0.786 0.256
Sn 0.729 0.989 0.327
Sn 0.036 0.558 0.515
Sn 0.142 0.795 0.592
Sn 0.048 0.623 0.874
Sn 0.180 0.861 0.954
Sn 0.439 0.407 0.806
Se 0.956 0.130 0.296
Se 0.214 0.284 0.183
Se 0.757 0.486 0.243
Se 0.242 0.438 0.397
Se 0.341 0.684 0.297
Se 0.842 0.675 0.466
Se 0.966 0.875 0.370
Se 0.468 0.911 0.548
Se 0.512 0.096 0.446
Se 0.030 0.105 0.630
Se 0.121 0.281 0.521
Se 0.656 0.299 0.685
Se 0.686 0.473 0.580
Se 0.260 0.520 0.750
Se 0.355 0.679 0.635
Se 0.861 0.745 0.831
Se 0.921 0.900 0.714
Se 0.526 0.963 0.901
Se 0.562 0.099 0.773
Se 0.120 0.294 0.852
Se 0.592 0.285 0.020
Se 0.742 0.519 0.932
Se 0.228 0.478 0.084
Se 0.372 0.739 0.995
Se 0.852 0.679 0.148
Se 0.928 0.957 0.077
Se 0.399 0.881 0.204
O 0.557 0.114 0.077
O 0.613 0.291 0.408
O 0.054 0.118 0.010
Si has 4 Se/O at 1.64–2.30 Å; Sn has 4 Se at 2.54–2.60 Å.

The relaxation of S5 on the coarser k-mesh, printed by the script:
step   energy/eV  volume/Å³  force/(eV/Å)  pressure/GPa  cycles
   1  -653.83852   1194.867        0.2483         1.163      12
   2  -653.87665   1218.882        0.2412         0.832      11
   3  -653.93059   1227.037        0.0341         0.001      12

VASP's OSZICAR for S5, on the final 5×2×2 k-mesh:
       N       E                     dE             d eps       ncg     rms          rms(c)
DAV:   1    -0.654053992870E+03   -0.65405E+03   -0.73811E+00  9256   0.144E+01    0.498E+00
DAV:   2    -0.653947897130E+03    0.10610E+00   -0.65125E-01  9344   0.582E+00    0.365E+00
DAV:   3    -0.653979900088E+03   -0.32003E-01   -0.47672E-01  9312   0.277E+00    0.702E-01
DAV:   4    -0.653960170020E+03    0.19730E-01   -0.10978E-01  8992   0.209E+00    0.531E-01
DAV:   5    -0.653960303178E+03   -0.13316E-03   -0.21752E-02  9232   0.848E-01    0.255E-01
DAV:   6    -0.653960410148E+03   -0.10697E-03   -0.24934E-03  9376   0.320E-01    0.114E-01
DAV:   7    -0.653960164885E+03    0.24526E-03   -0.93378E-04  8432   0.158E-01    0.809E-02
DAV:   8    -0.653960304454E+03   -0.13957E-03   -0.19779E-04  7080   0.122E-01    0.382E-02
DAV:   9    -0.653960146555E+03    0.15790E-03   -0.15440E-04  7624   0.508E-02    0.243E-02
DAV:  10    -0.653960188147E+03   -0.41592E-04   -0.12253E-05  4896   0.479E-02    0.841E-03
DAV:  11    -0.653960177413E+03    0.10734E-04   -0.24954E-05  5152   0.370E-02
   1 F= -.65396018E+03 E0= -.65396018E+03  d E =-.222679E-22

S8, as DFT relaxed it:
P1; a 4.774, b 15.542, c 18.281, α 113.9, β 91.7, γ 98.1
Si 0.740 0.012 0.337
Si 0.382 0.193 0.048
Si 0.735 0.981 0.661
Si 0.842 0.218 0.404
Si 0.410 0.351 0.448
Si 0.753 0.040 0.998
Si 0.839 0.190 0.730
Si 0.068 0.613 0.215
Si 0.152 0.822 0.280
Sn 0.987 0.385 0.133
Sn 0.006 0.540 0.513
Sn 0.133 0.779 0.594
Sn 0.048 0.609 0.879
Sn 0.147 0.847 0.955
Sn 0.446 0.393 0.800
Se 0.973 0.113 0.287
Se 0.217 0.266 0.170
Se 0.813 0.508 0.257
Se 0.255 0.441 0.390
Se 0.346 0.725 0.325
Se 0.807 0.659 0.471
Se 0.966 0.926 0.388
Se 0.458 0.886 0.544
Se 0.601 0.120 0.452
Se 0.018 0.083 0.622
Se 0.652 0.281 0.676
Se 0.660 0.442 0.569
Se 0.253 0.507 0.750
Se 0.324 0.660 0.638
Se 0.824 0.722 0.835
Se 0.919 0.891 0.716
Se 0.495 0.925 0.887
Se 0.553 0.087 0.768
Se 0.057 0.114 0.940
Se 0.121 0.283 0.846
Se 0.617 0.304 0.011
Se 0.741 0.503 0.932
Se 0.273 0.518 0.105
Se 0.348 0.735 0.005
Se 0.858 0.711 0.173
Se 0.947 0.973 0.073
Se 0.431 0.912 0.228
O 0.575 0.118 0.059
O 0.625 0.285 0.391
O 0.131 0.286 0.460
Si has 4 Se/O at 1.64–2.30 Å; Sn has 4 Se at 2.54–2.60 Å.

The relaxation of S8 on the coarser k-mesh, printed by the script:
step   energy/eV  volume/Å³  force/(eV/Å)  pressure/GPa  cycles
   1  -653.80535    1191.86         0.246         1.168      12
   2  -653.84156   1215.573        0.2522         0.839      11
   3  -653.89352   1223.915        0.0493        -0.001      12
   4  -653.89289   1222.612        0.0359        -0.042      11
   5  -653.89704    1222.23        0.0079          0.03      11

VASP's OSZICAR for S8, on the final 5×2×2 k-mesh:
       N       E                     dE             d eps       ncg     rms          rms(c)
DAV:   1    -0.654015609800E+03   -0.65402E+03   -0.73831E+00  9256   0.146E+01    0.496E+00
DAV:   2    -0.653913364035E+03    0.10225E+00   -0.65446E-01  9264   0.564E+00    0.367E+00
DAV:   3    -0.653946206451E+03   -0.32842E-01   -0.49285E-01  9232   0.288E+00    0.740E-01
DAV:   4    -0.653925961163E+03    0.20245E-01   -0.11808E-01  8984   0.224E+00    0.563E-01
DAV:   5    -0.653926263010E+03   -0.30185E-03   -0.29646E-02  9288   0.896E-01    0.286E-01
DAV:   6    -0.653926321042E+03   -0.58032E-04   -0.30557E-03  9304   0.353E-01    0.132E-01
DAV:   7    -0.653926105682E+03    0.21536E-03   -0.13860E-03  8176   0.168E-01    0.963E-02
DAV:   8    -0.653926236347E+03   -0.13066E-03   -0.29695E-04  7368   0.143E-01    0.427E-02
DAV:   9    -0.653926076224E+03    0.16012E-03   -0.23194E-04  7992   0.554E-02    0.279E-02
DAV:  10    -0.653926116239E+03   -0.40015E-04   -0.13240E-05  4944   0.483E-02    0.119E-02
DAV:  11    -0.653926100762E+03    0.15477E-04   -0.36947E-05  5224   0.403E-02    0.461E-03
DAV:  12    -0.653926093959E+03    0.68028E-05   -0.59336E-06  4144   0.376E-02
   1 F= -.65392609E+03 E0= -.65392609E+03  d E =-.220093E-13

S473, as DFT relaxed it:
P2; a 13.905, b 6.189, c 14.783, α 90.0, β 99.9, γ 90.0
Si 1d 0.500 0.053 0.500
Si 2e 0.087 0.995 0.603
Si 2e 0.922 0.956 0.754
Si 2e 0.502 0.040 0.158
Si 2e 0.068 0.967 0.933
Sn 2e 0.269 0.008 0.812
Sn 2e 0.731 0.031 0.553
Sn 2e 0.271 0.017 0.116
Se 2e 0.393 0.267 0.900
Se 2e 0.399 0.818 0.742
Se 2e 0.157 0.253 0.702
Se 2e 0.178 0.726 0.896
Se 1b 0.000 0.226 0.500
Se 2e 0.000 0.739 0.666
Se 2e 0.842 0.243 0.680
Se 2e 0.810 0.767 0.454
Se 2e 0.612 0.279 0.452
Se 2e 0.592 0.822 0.603
Se 2e 0.394 0.264 0.213
Se 2e 0.406 0.803 0.063
Se 2e 0.149 0.253 0.006
Se 2e 0.186 0.725 0.198
O 2e 0.003 0.057 0.159
O 1a 0.000 0.852 0.000
Si has 4 Se/O at 1.63–2.30 Å; Sn has 4 Se at 2.53–2.59 Å.

The relaxation of S473 on the coarser k-mesh, printed by the script:
step   energy/eV  volume/Å³  force/(eV/Å)  pressure/GPa  cycles
   1  -653.17204   1221.712        0.2306         1.149      13
   2  -653.20379   1243.855        0.2673         0.875      12
   3  -653.20963   1264.016        0.2778        -0.243      13
   4  -653.25866   1254.847        0.0836        -0.177      11
   5  -653.26727   1253.358        0.1123         0.106      11
   6  -653.27113   1253.327        0.0291         0.067      12

VASP's OSZICAR for S473, on the final 4×2×2 k-mesh:
       N       E                     dE             d eps       ncg     rms          rms(c)
DAV:   1    -0.653493878880E+03   -0.65349E+03   -0.74830E+00  9320   0.140E+01    0.502E+00
DAV:   2    -0.653385050363E+03    0.10883E+00   -0.64298E-01  9472   0.620E+00    0.364E+00
DAV:   3    -0.653413477035E+03   -0.28427E-01   -0.47370E-01  9416   0.284E+00    0.739E-01
DAV:   4    -0.653396419590E+03    0.17057E-01   -0.11385E-01  9216   0.219E+00    0.544E-01
DAV:   5    -0.653396063104E+03    0.35649E-03   -0.25752E-02  9216   0.919E-01    0.220E-01
DAV:   6    -0.653396217321E+03   -0.15422E-03   -0.38084E-03  9360   0.340E-01    0.122E-01
DAV:   7    -0.653396007443E+03    0.20988E-03   -0.64507E-04  8152   0.147E-01    0.773E-02
DAV:   8    -0.653396018420E+03   -0.10976E-04   -0.22766E-04  6904   0.715E-02    0.274E-02
DAV:   9    -0.653395882737E+03    0.13568E-03   -0.46421E-05  5264   0.450E-02    0.161E-02
DAV:  10    -0.653395911265E+03   -0.28528E-04   -0.85893E-06  4152   0.532E-02    0.273E-03
DAV:  11    -0.653395906715E+03    0.45498E-05   -0.77348E-06  4128   0.289E-02
   1 F= -.65339591E+03 E0= -.65339591E+03  d E =-.128963E-25

S557, as DFT relaxed it:
P2; a 4.855, b 6.245, c 13.950, α 90.0, β 99.5, γ 90.0
Si 1c 0.500 0.071 0.000
Si 2e 0.813 0.953 0.578
Sn 2e 0.408 0.033 0.771
Se 2e 0.242 0.295 0.889
Se 2e 0.719 0.842 0.907
Se 2e 0.628 0.242 0.643
Se 2e 0.060 0.745 0.695
Se 1d 0.500 0.714 0.500
O 1b 0.000 0.052 0.500
Si has 4 Se/O at 1.64–2.30 Å; Sn has 4 Se at 2.53–2.57 Å.

The relaxation of S557 on the coarser k-mesh, printed by the script:
step   energy/eV  volume/Å³  force/(eV/Å)  pressure/GPa  cycles
   1  -217.71451    407.668        0.2251         1.134      11
   2  -217.72453    415.859        0.2251         0.829      10
   3  -217.74431    417.239        0.0125         0.008      11

VASP's OSZICAR for S557, on the final 5×4×2 k-mesh:
       N       E                     dE             d eps       ncg     rms          rms(c)
DAV:   1    -0.217769250870E+03   -0.21777E+03   -0.23316E+00  4240   0.146E+01    0.253E+00
DAV:   2    -0.217741041584E+03    0.28209E-01   -0.37487E-01  4816   0.492E+00    0.239E+00
DAV:   3    -0.217743788027E+03   -0.27464E-02   -0.63778E-02  4624   0.124E+00    0.146E+00
DAV:   4    -0.217746573364E+03   -0.27853E-02   -0.96429E-03  4728   0.103E+00    0.334E-01
DAV:   5    -0.217745968066E+03    0.60530E-03   -0.24972E-03  4680   0.440E-01    0.151E-01
DAV:   6    -0.217746081746E+03   -0.11368E-03   -0.14608E-03  4976   0.269E-01    0.748E-02
DAV:   7    -0.217746016448E+03    0.65298E-04   -0.15804E-04  3816   0.840E-02    0.546E-02
DAV:   8    -0.217745950773E+03    0.65675E-04   -0.14645E-04  4736   0.880E-02    0.160E-02
DAV:   9    -0.217745924625E+03    0.26148E-04   -0.55439E-05  4040   0.306E-02    0.101E-02
DAV:  10    -0.217745923330E+03    0.12949E-05   -0.23300E-06  1832   0.220E-02
   1 F= -.21774592E+03 E0= -.21774592E+03  d E =-.687684E-26

S577, as DFT relaxed it:
P1; a 8.108, b 13.994, c 15.849, α 64.1, β 89.4, γ 76.4
Si 0.237 0.497 0.233
Si 0.382 0.990 0.084
Si 0.751 0.999 0.499
Si 0.056 0.478 0.576
Si 0.144 0.010 0.401
Si 0.870 0.499 0.362
Si 0.202 0.499 0.739
Si 0.353 0.013 0.594
Si 0.795 0.958 0.009
Si 0.067 0.474 0.034
Si 0.125 0.974 0.921
Si 0.902 0.496 0.854
Sn 0.632 0.501 0.670
Sn 0.434 0.502 0.443
Sn 0.517 0.006 0.816
Sn 0.948 0.008 0.702
Sn 0.670 0.500 0.147
Sn 0.471 0.497 0.920
Sn 0.544 0.013 0.289
Sn 0.978 0.003 0.190
Se 0.484 0.372 0.244
Se 0.297 0.895 0.543
Se 0.691 0.142 0.722
Se 0.277 0.627 0.275
Se 0.901 0.362 0.668
Se 0.706 0.877 0.449
Se 0.120 0.140 0.596
Se 0.728 0.627 0.218
Se 0.288 0.361 0.559
Se 0.120 0.878 0.358
Se 0.558 0.095 0.990
Se 0.722 0.374 0.447
Se 0.493 0.875 0.234
Se 0.463 0.637 0.508
Se 0.099 0.380 0.343
Se 0.914 0.850 0.160
Se 0.223 0.121 0.828
Se 0.920 0.608 0.431
Se 0.449 0.369 0.770
Se 0.316 0.860 0.050
Se 0.708 0.146 0.181
Se 0.269 0.635 0.765
Se 0.930 0.357 0.142
Se 0.717 0.846 0.957
Se 0.145 0.125 0.068
Se 0.725 0.633 0.726
Se 0.315 0.358 0.030
Se 0.116 0.859 0.857
Se 0.515 0.126 0.502
Se 0.102 0.604 0.079
Se 0.760 0.364 0.923
Se 0.488 0.885 0.737
Se 0.893 0.124 0.404
Se 0.535 0.632 0.978
Se 0.893 0.876 0.642
Se 0.266 0.140 0.296
O 0.110 0.543 0.632
O 0.935 0.020 0.947
O 0.073 0.445 0.816
O 0.960 0.539 0.928
Si has 4 Se/O at 1.64–2.34 Å; Sn has 4 Se at 2.54–2.63 Å.

The relaxation of S577 on the coarser k-mesh, printed by the script:
step   energy/eV  volume/Å³  force/(eV/Å)  pressure/GPa  cycles
   1    -870.533   1515.337        0.2347         1.317      10
   2  -870.60804   1537.575        0.2363         0.988      12
   3  -870.70358   1558.547        0.0348         0.148      12
   4   -870.7078   1563.148        0.0131         0.016      12

VASP's OSZICAR for S577, on the final 3×2×2 k-mesh:
       N       E                     dE             d eps       ncg     rms          rms(c)
DAV:   1    -0.871057361706E+03   -0.87106E+03   -0.99282E+00  8055   0.123E+01    0.585E+00
DAV:   2    -0.870940308780E+03    0.11705E+00   -0.82979E-01  8430   0.576E+00    0.428E+00
DAV:   3    -0.870973996941E+03   -0.33688E-01   -0.54670E-01  8565   0.269E+00    0.815E-01
DAV:   4    -0.870951981010E+03    0.22016E-01   -0.93573E-02  8280   0.167E+00    0.485E-01
DAV:   5    -0.870952104287E+03   -0.12328E-03   -0.19017E-02  8415   0.496E-01    0.185E-01
DAV:   6    -0.870951825550E+03    0.27874E-03   -0.12978E-03  8280   0.253E-01    0.999E-02
DAV:   7    -0.870951493515E+03    0.33204E-03   -0.69669E-04  7470   0.904E-02    0.403E-02
DAV:   8    -0.870951508495E+03   -0.14980E-04   -0.61618E-05  5370   0.618E-02
   1 F= -.87095151E+03 E0= -.87095151E+03  d E =-.592039E-23

Sn2Se3, as DFT relaxed it:
Pnma; a 9.302, b 3.983, c 14.541, α 90.0, β 90.0, γ 90.0
Sn 4c 0.162 0.250 0.949
Sn 4c 0.516 0.250 0.160
Se 4c 0.021 0.250 0.110
Se 4c 0.662 0.250 0.990
Se 4c 0.292 0.250 0.787
Sn has 4 or 6 Se at 2.64–3.33 Å.

The relaxation of Sn2Se3 on the coarser k-mesh, printed by the script:
step   energy/eV  volume/Å³  force/(eV/Å)  pressure/GPa  cycles
   1  -373.25913    566.831        0.0682        -0.712      16
   2  -373.31171    555.557         0.068        -0.369      12
   3  -373.36352    542.253        0.0484         0.023      13
   4  -373.36958     536.39        0.0363         0.134      11
   5  -373.37415    538.778        0.0081         0.031      15

VASP's OSZICAR for Sn2Se3, on the final 6×3×2 k-mesh:
       N       E                     dE             d eps       ncg     rms          rms(c)
DAV:   1    -0.373410523230E+03   -0.37341E+03   -0.42812E+00  6200   0.169E+01    0.235E+00
DAV:   2    -0.373419023161E+03   -0.84999E-02   -0.51625E-01  6680   0.826E+00    0.160E+00
DAV:   3    -0.373449683781E+03   -0.30661E-01   -0.22347E-01  7048   0.282E+00    0.669E-01
DAV:   4    -0.373448778383E+03    0.90540E-03   -0.26589E-02  6384   0.212E+00    0.368E-01
DAV:   5    -0.373447097106E+03    0.16813E-02   -0.88429E-03  6696   0.610E-01    0.146E-01
DAV:   6    -0.373448058611E+03   -0.96150E-03   -0.89512E-04  6256   0.250E-01    0.472E-02
DAV:   7    -0.373447718349E+03    0.34026E-03   -0.19030E-04  5664   0.159E-01    0.157E-02
DAV:   8    -0.373447740616E+03   -0.22268E-04   -0.69998E-06  3192   0.631E-02    0.487E-03
DAV:   9    -0.373447666802E+03    0.73814E-04   -0.72235E-06  3144   0.331E-02    0.358E-03
DAV:  10    -0.373447672438E+03   -0.56362E-05   -0.36380E-06  2944   0.457E-02
   1 F= -.37344767E+03 E0= -.37344767E+03  d E =-.406220E-15

SiSn2Se4, as DFT relaxed it:
P21/c; a 8.625, b 7.365, c 13.327, α 90.0, β 109.0, γ 90.0
Si 4e 0.204 0.755 0.649
Sn 4e 0.560 0.625 0.862
Sn 4e 0.054 0.634 0.870
Se 4e 0.931 0.776 0.557
Se 4e 0.277 0.515 0.269
Se 4e 0.745 0.514 0.262
Se 4e 0.364 0.717 0.042
Si has 4 Se at 2.27–2.29 Å; Sn has 3 or 5 Se at 2.78–3.08 Å.

The relaxation of SiSn2Se4 on the coarser k-mesh, printed by the script:
step   energy/eV  volume/Å³  force/(eV/Å)  pressure/GPa  cycles
   1  -469.22898    845.413        0.1162        -0.555      10
   2  -469.29153    828.611        0.1181        -0.289      11
   3  -469.36053    815.709         0.078        -0.144      10
   4  -469.39319    803.369         0.031        -0.005      10
   5   -469.3957    800.173        0.0091         0.018      12

VASP's OSZICAR for SiSn2Se4, on the final 3×3×2 k-mesh:
       N       E                     dE             d eps       ncg     rms          rms(c)
DAV:   1    -0.469569164437E+03   -0.46957E+03   -0.65048E+00  3824   0.134E+01    0.332E+00
DAV:   2    -0.469506352141E+03    0.62812E-01   -0.62690E-01  4456   0.600E+00    0.241E+00
DAV:   3    -0.469544338164E+03   -0.37986E-01   -0.34836E-01  4600   0.188E+00    0.719E-01
DAV:   4    -0.469540770907E+03    0.35673E-02   -0.67381E-02  4248   0.131E+00    0.348E-01
DAV:   5    -0.469540656213E+03    0.11469E-03   -0.10064E-02  4136   0.498E-01    0.830E-02
DAV:   6    -0.469540286255E+03    0.36996E-03   -0.13812E-03  4352   0.227E-01    0.478E-02
DAV:   7    -0.469539784872E+03    0.50138E-03   -0.25673E-04  3696   0.102E-01    0.144E-02
DAV:   8    -0.469539742953E+03    0.41919E-04   -0.90878E-06  2016   0.433E-02    0.554E-03
DAV:   9    -0.469539630616E+03    0.11234E-03   -0.98713E-06  1936   0.534E-02    0.234E-03
DAV:  10    -0.469539638069E+03   -0.74531E-05   -0.91011E-06  1840   0.527E-02
   1 F= -.46953964E+03 E0= -.46953964E+03  d E =-.175978E-21

SiO2, as DFT relaxed it:
P3221; a 4.863, b 4.863, c 5.373, α 90.0, β 90.0, γ 120.0
Si 3a 0.000 0.464 0.333
O 6c 0.132 0.722 0.556
Si has 4 O at 1.61–1.62 Å.

The relaxation of SiO2 on the coarser k-mesh, printed by the script:
step  energy/eV  volume/Å³  force/(eV/Å)  pressure/GPa  cycles
   1  -88.07695    113.867        0.0463        -0.839       9
   2  -88.09082    111.604        0.0394        -0.393      10
   3  -88.09409    109.808         0.026        -0.094      11
   4  -88.09419    110.044        0.0043         0.047      11

VASP's OSZICAR for SiO2, on the final 6×6×4 k-mesh:
       N       E                     dE             d eps       ncg     rms          rms(c)
DAV:   1    -0.881261373132E+02   -0.88126E+02   -0.13329E+00  2960   0.824E+00    0.309E+00
DAV:   2    -0.880983415872E+02    0.27796E-01   -0.99596E-02  3472   0.250E+00    0.250E+00
DAV:   3    -0.880947841056E+02    0.35575E-02   -0.27158E-02  3616   0.875E-01    0.635E-01
DAV:   4    -0.880943534886E+02    0.43062E-03   -0.31748E-03  3808   0.584E-01    0.208E-01
DAV:   5    -0.880942916408E+02    0.61848E-04   -0.31457E-04  3312   0.106E-01    0.732E-02
DAV:   6    -0.880943039169E+02   -0.12276E-04   -0.28413E-05  3408   0.326E-02    0.492E-02
DAV:   7    -0.880943063349E+02   -0.24180E-05   -0.53708E-06  2640   0.245E-02
   1 F= -.88094306E+02 E0= -.88094306E+02  d E =-.463303E-27
